# Searches of neighbouring compositions: Cs2SrRhCl7

DFT here is VASP in r²SCAN+rVV10. “The potential” is a learned interatomic potential.

CsSrRhCl6, as DFT relaxed it:
C2/c; a 23.374, b 7.002, c 11.821, α 90.0, β 102.2, γ 90.0
Cs 8f 0.051 0.727 0.928
Sr 8f 0.319 0.688 0.681
Rh 8f 0.137 0.232 0.110
Cl 8f 0.098 0.501 0.189
Cl 8f 0.197 0.434 0.026
Cl 8f 0.288 0.282 0.722
Cl 8f 0.067 0.240 0.935
Cl 8f 0.323 0.539 0.960
Cl 8f 0.078 0.025 0.192
Cs has 11 Cl at 3.39–3.94 Å; Sr has 9 Cl at 2.94–3.45 Å; Rh has 6 Cl at 2.34–2.37 Å.

The relaxation of CsSrRhCl6 on the coarser k-mesh, printed by the script:
step   energy/eV  volume/Å³  force/(eV/Å)  pressure/GPa  cycles
   1  -482.49325    934.542        0.1622          0.84      12
   2  -482.49788    953.357        0.1599         0.393      13
   3  -482.53071     945.27        0.0066         0.063      12

VASP's OSZICAR for CsSrRhCl6, on the final 4×2×2 k-mesh:
       N       E                     dE             d eps       ncg     rms          rms(c)
DAV:   1    -0.482549118525E+03   -0.48255E+03   -0.79356E+00  4280   0.961E+00    0.150E+01
DAV:   2    -0.482553402442E+03   -0.42839E-02   -0.72828E-01  6810   0.402E+00    0.919E+00
DAV:   3    -0.482595689999E+03   -0.42288E-01   -0.26904E-01  6100   0.367E+00    0.164E+00
DAV:   4    -0.482553738283E+03    0.41952E-01   -0.10997E-01  6280   0.234E+00    0.425E-01
DAV:   5    -0.482555826514E+03   -0.20882E-02   -0.20542E-02  5260   0.349E-01    0.331E-01
DAV:   6    -0.482555742498E+03    0.84016E-04   -0.17324E-03  6370   0.178E-01    0.256E-01
DAV:   7    -0.482555776532E+03   -0.34034E-04   -0.29830E-04  5880   0.645E-02    0.102E-01
DAV:   8    -0.482555792694E+03   -0.16161E-04   -0.90502E-05  5560   0.373E-02    0.619E-02
DAV:   9    -0.482555797708E+03   -0.50141E-05   -0.17887E-05  3050   0.146E-02
   1 F= -.48255580E+03 E0= -.48255580E+03  d E =-.273253E-29

Cs4SrRh2Cl12, as DFT relaxed it:
C2/m; a 23.493, b 7.118, c 13.079, α 90.0, β 93.4, γ 90.0
Cs 4i 0.803 0.500 0.412
Cs 4i 0.556 0.000 0.170
Cs 4i 0.590 0.500 0.413
Cs 4i 0.809 0.000 0.925
Sr 4i 0.909 0.000 0.230
Rh 2d 0.000 0.500 0.500
Rh 4i 0.751 0.000 0.240
Rh 2a 0.000 0.000 0.000
Cl 4i 0.540 0.500 0.169
Cl 8j 0.693 0.232 0.306
Cl 4i 0.687 0.500 0.608
Cl 4i 0.586 0.000 0.420
Cl 8j 0.963 0.731 0.383
Cl 8j 0.810 0.764 0.175
Cl 4i 0.695 0.000 0.087
Cl 8j 0.564 0.268 0.949
Cs has 8 to 12 Cl at 3.30–3.95 Å; Sr has 8 Cl at 2.91–3.22 Å; Rh has 6 Cl at 2.32–2.39 Å.

The relaxation of Cs4SrRh2Cl12 on the coarser k-mesh, printed by the script:
step   energy/eV  volume/Å³  force/(eV/Å)  pressure/GPa  cycles
   1  -550.26747   1074.608          0.15         0.744      11
   2  -550.28561   1096.243        0.1463          0.28      13
   3  -550.30737   1091.662        0.0104         0.051      14

VASP's OSZICAR for Cs4SrRh2Cl12, on the final 4×2×2 k-mesh:
       N       E                     dE             d eps       ncg     rms          rms(c)
DAV:   1    -0.550384412568E+03   -0.55038E+03   -0.98849E+00  4950   0.983E+00    0.131E+01
DAV:   2    -0.550352703773E+03    0.31709E-01   -0.61391E-01  6790   0.458E+00    0.704E+00
DAV:   3    -0.550368574146E+03   -0.15870E-01   -0.25410E-01  6450   0.310E+00    0.211E+00
DAV:   4    -0.550342906682E+03    0.25667E-01   -0.62158E-02  6510   0.187E+00    0.444E-01
DAV:   5    -0.550344711040E+03   -0.18044E-02   -0.17475E-02  5950   0.300E-01    0.463E-01
DAV:   6    -0.550344643966E+03    0.67074E-04   -0.12284E-03  6760   0.116E-01    0.398E-01
DAV:   7    -0.550344619273E+03    0.24693E-04   -0.13746E-04  5870   0.470E-02    0.201E-01
DAV:   8    -0.550344614759E+03    0.45140E-05   -0.15362E-04  5940   0.456E-02    0.593E-02
DAV:   9    -0.550344614369E+03    0.38925E-06   -0.23010E-05  3750   0.169E-02
   1 F= -.55034461E+03 E0= -.55034461E+03  d E =-.869555E-11

Cs4RhCl7, as DFT relaxed it:
P-1; a 7.290, b 9.433, c 11.884, α 108.5, β 91.2, γ 91.0
Cs 2i 0.723 0.382 0.406
Cs 2i 0.749 0.078 0.063
Cs 2i 0.752 0.511 0.872
Cs 2i 0.745 0.003 0.628
Rh 2i 0.756 0.741 0.251
Cl 2i 0.752 0.480 0.153
Cl 2i 0.019 0.220 0.878
Cl 2i 0.530 0.775 0.119
Cl 2i 0.981 0.702 0.387
Cl 2i 0.642 0.799 0.793
Cl 2i 0.763 0.003 0.344
Cl 2i 0.471 0.295 0.619
Cs has 7 to 10 Cl at 3.24–3.80 Å; Rh has 6 Cl at 2.35–2.38 Å.

The relaxation of Cs4RhCl7 on the coarser k-mesh, printed by the script:
step   energy/eV  volume/Å³  force/(eV/Å)  pressure/GPa  cycles
   1  -381.64044    765.067        0.1239         0.576      11
   2  -381.64519    780.456        0.1261         0.231      12
   3   -381.6658    774.501         0.009         0.046      12

VASP's OSZICAR for Cs4RhCl7, on the final 3×3×2 k-mesh:
       N       E                     dE             d eps       ncg     rms          rms(c)
DAV:   1    -0.381690078839E+03   -0.38169E+03   -0.58894E+00  3165   0.900E+00    0.511E+00
DAV:   2    -0.381678208147E+03    0.11871E-01   -0.24920E-01  4065   0.317E+00    0.328E+00
DAV:   3    -0.381677723744E+03    0.48440E-03   -0.80284E-02  3975   0.168E+00    0.122E+00
DAV:   4    -0.381673715653E+03    0.40081E-02   -0.23944E-02  3915   0.103E+00    0.230E-01
DAV:   5    -0.381673814189E+03   -0.98536E-04   -0.42837E-03  3720   0.232E-01    0.266E-01
DAV:   6    -0.381673827097E+03   -0.12908E-04   -0.51829E-04  4260   0.755E-02    0.220E-01
DAV:   7    -0.381673855164E+03   -0.28067E-04   -0.57442E-05  3840   0.338E-02    0.873E-02
DAV:   8    -0.381673859112E+03   -0.39476E-05   -0.26870E-05  3165   0.213E-02
   1 F= -.38167386E+03 E0= -.38167386E+03  d E =-.579845E-51

Cs5SrRh2Cl13, as DFT relaxed it:
P-1; a 9.228, b 10.883, c 13.458, α 79.6, β 72.3, γ 75.8
Cs 2i 0.912 0.679 0.465
Cs 2i 0.036 0.981 0.180
Cs 2i 0.023 0.439 0.169
Cs 2i 0.450 0.054 0.317
Cs 2i 0.379 0.684 0.983
Sr 2i 0.487 0.613 0.331
Rh 2i 0.720 0.787 0.083
Rh 2i 0.755 0.218 0.424
Cl 2i 0.736 0.439 0.432
Cl 2i 0.761 0.003 0.421
Cl 2i 0.695 0.572 0.097
Cl 2i 0.732 0.001 0.077
Cl 2i 0.026 0.182 0.354
Cl 2i 0.718 0.267 0.254
Cl 2i 0.217 0.825 0.404
Cl 2i 0.992 0.741 0.014
Cl 2i 0.758 0.747 0.253
Cl 2i 0.265 0.512 0.282
Cl 2i 0.550 0.168 0.840
Cl 2i 0.689 0.823 0.913
Cl 2i 0.517 0.746 0.504
Cs has 7 to 11 Cl at 3.34–3.90 Å; Sr has 8 Cl at 2.84–3.26 Å; Rh has 6 Cl at 2.33–2.39 Å.

The relaxation of Cs5SrRh2Cl13 on the coarser k-mesh, printed by the script:
step   energy/eV  volume/Å³  force/(eV/Å)  pressure/GPa  cycles
   1   -623.0228   1225.465        0.1381         0.663       9
   2  -623.02929   1250.129        0.1341         0.279      14
   3  -623.06612   1240.099        0.0121         0.064      11

VASP's OSZICAR for Cs5SrRh2Cl13, on the final 3×2×2 k-mesh:
       N       E                     dE             d eps       ncg     rms          rms(c)
DAV:   1    -0.623051914548E+03   -0.62305E+03   -0.92274E+00  3800   0.909E+00    0.118E+01
DAV:   2    -0.623075354707E+03   -0.23440E-01   -0.71646E-01  6220   0.374E+00    0.724E+00
DAV:   3    -0.623106121676E+03   -0.30767E-01   -0.23519E-01  5770   0.293E+00    0.161E+00
DAV:   4    -0.623073358216E+03    0.32763E-01   -0.98195E-02  5630   0.193E+00    0.352E-01
DAV:   5    -0.623074887320E+03   -0.15291E-02   -0.15220E-02  4900   0.290E-01    0.303E-01
DAV:   6    -0.623074849401E+03    0.37919E-04   -0.11152E-03  5610   0.116E-01    0.251E-01
DAV:   7    -0.623074869960E+03   -0.20559E-04   -0.15804E-04  4860   0.459E-02    0.950E-02
DAV:   8    -0.623074909369E+03   -0.39409E-04   -0.13391E-04  4530   0.303E-02    0.385E-02
DAV:   9    -0.623074906085E+03    0.32842E-05   -0.20906E-05  2950   0.161E-02
   1 F= -.62307491E+03 E0= -.62307491E+03  d E =-.171931E-30

Cs3RhCl6, as DFT relaxed it:
P21/c; a 13.408, b 7.825, c 12.412, α 90.0, β 106.7, γ 90.0
Cs 4e 0.604 0.515 0.369
Cs 4e 0.808 0.434 0.762
Cs 4e 0.823 0.942 0.612
Rh 2d 0.500 0.500 0.000
Rh 2a 0.000 0.500 0.500
Cl 4e 0.407 0.229 0.390
Cl 4e 0.391 0.705 0.885
Cl 4e 0.001 0.128 0.829
Cl 4e 0.858 0.175 0.005
Cl 4e 0.877 0.799 0.899
Cl 4e 0.609 0.990 0.380
Cs has 7 to 11 Cl at 3.30–4.11 Å; Rh has 6 Cl at 2.35–2.38 Å.

The relaxation of Cs3RhCl6 on the coarser k-mesh, printed by the script:
step   energy/eV  volume/Å³  force/(eV/Å)  pressure/GPa  cycles
   1  -616.97346   1292.125        0.0489        -0.569      10
   2  -617.04461   1266.448        0.0461         -0.21      10
   3  -617.06547   1247.131        0.0168         0.078      10

VASP's OSZICAR for Cs3RhCl6, on the final 3×2×2 k-mesh:
       N       E                     dE             d eps       ncg     rms          rms(c)
DAV:   1    -0.617083392668E+03   -0.61708E+03   -0.95670E+00  4425   0.906E+00    0.640E+00
DAV:   2    -0.617082167173E+03    0.12255E-02   -0.34949E-01  5760   0.319E+00    0.404E+00
DAV:   3    -0.617090818828E+03   -0.86517E-02   -0.12947E-01  5265   0.164E+00    0.134E+00
DAV:   4    -0.617081764874E+03    0.90540E-02   -0.31555E-02  5475   0.102E+00    0.430E-01
DAV:   5    -0.617082268627E+03   -0.50375E-03   -0.58634E-03  4920   0.181E-01    0.443E-01
DAV:   6    -0.617082369036E+03   -0.10041E-03   -0.55126E-04  5565   0.632E-02    0.305E-01
DAV:   7    -0.617082451978E+03   -0.82943E-04   -0.72460E-05  4140   0.280E-02    0.758E-02
DAV:   8    -0.617082431551E+03    0.20427E-04   -0.77527E-06  2880   0.129E-02    0.540E-02
DAV:   9    -0.617082425316E+03    0.62347E-05   -0.58881E-06  2460   0.113E-02
   1 F= -.61708243E+03 E0= -.61708243E+03  d E =-.434245E-18

CsCl, as DFT relaxed it:
Pm-3m; a 4.085, b 4.085, c 4.085, α 90.0, β 90.0, γ 90.0
Cs 1a 0.000 0.000 0.000
Cl 1b 0.500 0.500 0.500
Cs has 8 Cl at 3.54 Å.

The relaxation of CsCl on the coarser k-mesh, printed by the script:
step  energy/eV  volume/Å³  force/(eV/Å)  pressure/GPa  cycles
   1  -36.63282     71.138             0        -0.738       6
   2  -36.63814     69.725             0        -0.378      11
   3  -36.64001     68.144             0         0.084      11

VASP's OSZICAR for CsCl, on the final 6×6×6 k-mesh:
       N       E                     dE             d eps       ncg     rms          rms(c)
DAV:   1    -0.366392845133E+02   -0.36639E+02   -0.39684E-01  1312   0.259E+00    0.147E+00
DAV:   2    -0.366399583766E+02   -0.67386E-03   -0.67463E-03  1824   0.420E-01    0.980E-01
DAV:   3    -0.366402564879E+02   -0.29811E-03   -0.11122E-03  1552   0.120E-01    0.171E-01
DAV:   4    -0.366402760508E+02   -0.19563E-04   -0.61549E-05  1472   0.338E-02    0.844E-02
DAV:   5    -0.366402853504E+02   -0.92996E-05   -0.81072E-06  1776   0.110E-02    0.195E-02
DAV:   6    -0.366402859172E+02   -0.56683E-06   -0.98026E-07  1504   0.319E-03
   1 F= -.36640286E+02 E0= -.36640286E+02  d E =-.365901E-19

CsSrCl3, as DFT relaxed it:
Pnma; a 7.955, b 11.181, c 7.800, α 90.0, β 90.0, γ 90.0
Cs 4c 0.452 0.250 0.011
Sr 4a 0.000 0.000 0.000
Cl 8d 0.207 0.036 0.295
Cl 4c 0.513 0.250 0.568
Cs has 8 Cl at 3.49–3.83 Å; Sr has 6 Cl at 2.85–2.86 Å.

The relaxation of CsSrCl3 on the coarser k-mesh, printed by the script:
step   energy/eV  volume/Å³  force/(eV/Å)  pressure/GPa  cycles
   1  -305.59326    715.488        0.0241        -0.622       9
   2  -305.63536    701.274        0.0239        -0.184      12
   3  -305.64276    693.771        0.0101         0.058      13

VASP's OSZICAR for CsSrCl3, on the final 3×3×2 k-mesh:
       N       E                     dE             d eps       ncg     rms          rms(c)
DAV:   1    -0.305695541684E+03   -0.30570E+03   -0.45657E+00  1772   0.840E+00    0.243E+01
DAV:   2    -0.305662263853E+03    0.33278E-01   -0.19682E-01  2320   0.209E+00    0.130E+01
DAV:   3    -0.305648177876E+03    0.14086E-01   -0.16361E-01  1980   0.127E+00    0.144E+00
DAV:   4    -0.305646595407E+03    0.15825E-02   -0.21202E-02  2176   0.510E-01    0.130E+00
DAV:   5    -0.305646880392E+03   -0.28498E-03   -0.15832E-03  2320   0.137E-01    0.142E-01
DAV:   6    -0.305646891517E+03   -0.11125E-04   -0.97043E-05  2264   0.390E-02    0.195E-01
DAV:   7    -0.305646913455E+03   -0.21938E-04   -0.26433E-05  1916   0.182E-02    0.160E-02
DAV:   8    -0.305646909204E+03    0.42506E-05   -0.24612E-06  1192   0.580E-03
   1 F= -.30564691E+03 E0= -.30564691E+03  d E =-.468563E-28

The lowest states of the two searches for Cs4SrRh2Cl12, in the potential:
group  atoms  Å³/atom  meV/atom
C2/m      38    28.28       0.0
Cmmm      38    28.39       4.7
P1        38    29.31      11.5
P1        38    28.75      12.2
P1        38    29.27      14.2
P1        38    29.22      17.1
R-3m      19    29.84      21.8
P1        38    29.02      22.5
R-3m      19    28.71      24.3
P1        19    28.86      26.1
Pm        19    28.83      26.3
P1        19    29.31      29.2

The lowest of them:
C2/m; a 23.423, b 7.064, c 13.013, α 90.0, β 93.6, γ 90.0
Cs 4i 0.802 0.500 0.412
Cs 4i 0.557 0.000 0.170
Cs 4i 0.590 0.500 0.413
Cs 4i 0.809 0.000 0.925
Sr 4i 0.909 0.000 0.230
Rh 2d 0.000 0.500 0.500
Rh 4i 0.751 0.000 0.240
Rh 2a 0.000 0.000 0.000
Cl 4i 0.540 0.500 0.169
Cl 8j 0.693 0.233 0.306
Cl 4i 0.686 0.500 0.609
Cl 4i 0.586 0.000 0.421
Cl 8j 0.964 0.732 0.383
Cl 8j 0.810 0.764 0.175
Cl 4i 0.695 0.000 0.087
Cl 8j 0.564 0.267 0.949
Cs has 8 to 12 Cl at 3.30–3.91 Å; Sr has 8 Cl at 2.90–3.21 Å; Rh has 6 Cl at 2.31–2.38 Å.

The lowest states of the two searches for CsSrRhCl6, in the potential:
group    atoms  Å³/atom  meV/atom
C2/c        36    25.96       0.0
P21/c       36    26.12       1.5
P212121     36    26.46       2.4
P212121     36    26.47       2.4
P21/c       36    26.45       3.1
P21         54    26.48       3.8
P-1         36    25.82       4.2
Pna21       36    26.58       4.6
Cc          36    26.35       5.2
P21         18    26.55       5.3
P1          54    26.20       5.6
P1          54    26.13       6.7

The lowest of them:
C2/c; a 23.314, b 6.968, c 11.774, α 90.0, β 102.3, γ 90.0
Cs 8f 0.051 0.728 0.928
Sr 8f 0.319 0.688 0.681
Rh 8f 0.138 0.233 0.110
Cl 8f 0.099 0.502 0.189
Cl 8f 0.197 0.433 0.025
Cl 8f 0.287 0.284 0.723
Cl 8f 0.067 0.242 0.936
Cl 8f 0.324 0.539 0.961
Cl 8f 0.078 0.026 0.193
Cs has 11 Cl at 3.37–3.93 Å; Sr has 9 Cl at 2.92–3.44 Å; Rh has 6 Cl at 2.33–2.36 Å.

The lowest states of the two searches for Cs2RhCl5, in the potential:
group  atoms  Å³/atom  meV/atom
P21/m     48    30.22       0.0
C2/m      16    28.68       8.8
C2/m      16    28.68       8.8
Imm2      32    32.23       9.2
Cm        32    32.24       9.2
Pmm2      32    32.20       9.5
Pmm2      32    32.19       9.5
P-1       32    28.82      13.8
P-1       32    28.83      13.8
Pnma      32    28.14      14.8
Pnma      32    28.14      14.8
Imm2      32    32.05      14.9

The lowest of them:
P21/m; a 13.295, b 7.150, c 15.451, α 90.0, β 99.1, γ 90.0
Cs 2e 0.904 0.750 0.404
Cs 2e 0.930 0.750 0.727
Cs 2e 0.280 0.750 0.794
Cs 2e 0.610 0.750 0.575
Cs 2e 0.490 0.750 0.250
Cs 2e 0.121 0.750 0.066
Rh 2e 0.801 0.750 0.073
Rh 2e 0.699 0.750 0.881
Rh 2e 0.251 0.750 0.521
Cl 2e 0.381 0.750 0.434
Cl 4f 0.685 0.532 0.996
Cl 2e 0.725 0.750 0.195
Cl 4f 0.662 0.017 0.390
Cl 4f 0.838 0.022 0.569
Cl 2e 0.117 0.750 0.605
Cl 2e 0.528 0.750 0.827
Cl 4f 0.724 0.978 0.781
Cl 4f 0.913 0.519 0.133
Cl 2e 0.875 0.750 0.942
Cs has 8 to 11 Cl at 3.22–4.09 Å; Rh has 6 Cl at 2.29–2.40 Å.

The lowest states of the two searches for Cs3RhCl6, in the potential:
group  atoms  Å³/atom  meV/atom
P42/m     20    29.38       0.0
P42/m     20    29.38       0.0
C2/c      40    30.65       1.5
C2/c      40    30.64       1.5
P-1       60    30.79       5.7
P1        60    31.00       6.1
P1        60    31.00       6.1
P-1       40    30.48       8.3
P-1       60    30.97       8.6
P21       60    31.03      10.0
P1        60    31.10      10.4
P21       60    31.05      10.5

The lowest of them:
P42/m; a 8.925, b 8.925, c 7.378, α 90.0, β 90.0, γ 90.0
Cs 2a 0.000 0.000 0.500
Cs 4j 0.411 0.757 0.500
Rh 2d 0.000 0.500 0.500
Cl 8k 0.936 0.325 0.274
Cl 4j 0.247 0.410 0.500
Cs has 8 or 10 Cl at 3.39–3.69 Å; Rh has 6 Cl at 2.35–2.36 Å.

The lowest states of the two searches for Cs4RhCl7, in the potential:
group  atoms  Å³/atom  meV/atom
P-1       24    31.88       0.0
P-1       24    31.88       0.0
P21       24    31.85       1.1
P21       24    31.83       1.1
C2        24    31.83       1.9
C2        24    31.84       1.9
P21       24    32.45       3.3
P21       24    32.45       3.3
P-1       24    31.83       5.6
P-1       24    31.86       5.6
Pc        24    31.83       6.3
P1        24    31.82       6.3

The lowest of them:
P-1; a 7.293, b 9.358, c 11.796, α 108.0, β 91.3, γ 91.0
Cs 2i 0.723 0.380 0.405
Cs 2i 0.749 0.076 0.061
Cs 2i 0.750 0.511 0.872
Cs 2i 0.744 0.006 0.629
Rh 2i 0.759 0.739 0.251
Cl 2i 0.754 0.479 0.153
Cl 2i 0.019 0.221 0.878
Cl 2i 0.532 0.774 0.120
Cl 2i 0.983 0.699 0.386
Cl 2i 0.636 0.800 0.794
Cl 2i 0.767 0.001 0.344
Cl 2i 0.467 0.296 0.619
Cs has 7 to 10 Cl at 3.22–3.85 Å; Rh has 6 Cl at 2.34–2.37 Å.

The lowest states of the two searches for CsSr2Cl5, in the potential:
group    atoms  Å³/atom  meV/atom
P21/c       32    28.69       0.0
P1          32    28.67      19.9
P212121     32    28.17      22.9
Immm         8    30.42      24.6
Immm         8    30.41      24.6
P1          32    28.86      25.1
Pmc21       32    28.75      25.6
Pmc21       32    28.75      25.6
P1          32    28.94      26.8
Pnma        32    31.13      27.8
Pmmn        16    30.98      28.0
P1          32    30.43      28.7

The lowest of them:
P21/c; a 9.132, b 7.929, c 12.677, α 90.0, β 90.3, γ 90.0
Cs 4e 0.010 0.561 0.334
Sr 4e 0.501 0.972 0.823
Sr 4e 0.744 0.565 0.006
Cl 4e 0.295 0.447 0.497
Cl 4e 0.296 0.838 0.315
Cl 4e 0.716 0.687 0.785
Cl 4e 0.033 0.673 0.073
Cl 4e 0.461 0.838 0.600
Cs has 9 Cl at 3.31–3.80 Å; Sr has 7 or 8 Cl at 2.90–3.10 Å.

The lowest states of the two searches for CsSr2RhCl8, in the potential:
group  atoms  Å³/atom  meV/atom
Pbam      24    26.96       0.0
Pbam      24    26.95       0.0
P1        24    27.62       0.2
P1        24    27.62       0.3
P-1       24    27.47       7.9
P-1       24    27.47       7.9
P2/m      12    28.46      10.7
P-1       12    28.46      10.7
P21/c     48    26.11      12.8
P21/c     48    26.11      12.8
C2/c      24    26.36      13.4
C2/c      24    26.36      13.4

The lowest of them:
Pbam; a 8.654, b 11.604, c 6.443, α 90.0, β 90.0, γ 90.0
Cs 2b 0.000 0.000 0.500
Sr 4g 0.873 0.650 0.000
Rh 2d 0.500 0.000 0.500
Cl 4g 0.453 0.353 0.000
Cl 8i 0.160 0.574 0.244
Cl 4h 0.144 0.329 0.500
Cs has 12 Cl at 3.48–4.01 Å; Sr has 8 Cl at 2.80–3.23 Å; Rh has 6 Cl at 2.32–2.35 Å.

The lowest states of the two searches for Sr2RhCl7, in the potential:
group  atoms  Å³/atom  meV/atom
P-1       20    25.76       0.0
P-1       20    25.62       0.5
P-1       20    24.73       2.1
P-1       20    24.73       2.1
P-1       20    24.75       3.2
P21       20    25.03       4.1
P1        20    25.04       4.1
C2/c      40    24.77       4.4
P-1       20    26.15       6.1
P-1       20    26.16       6.1
P-1       60    24.65       7.1
Cc        20    27.52       7.4

The lowest of them:
P-1; a 6.872, b 7.088, c 11.042, α 76.4, β 80.3, γ 87.6
Sr 2i 0.860 0.115 0.815
Sr 2i 0.718 0.422 0.144
Rh 2i 0.590 0.917 0.367
Cl 2i 0.317 0.720 0.403
Cl 2i 0.391 0.174 0.417
Cl 2i 0.445 0.971 0.846
Cl 2i 0.058 0.237 0.006
Cl 2i 0.325 0.542 0.124
Cl 2i 0.207 0.344 0.673
Cl 2i 0.875 0.114 0.333
Sr has 7 Cl at 2.83–3.02 Å; Rh has 6 Cl at 2.31–2.38 Å.

The lowest states of the two searches for SrRhCl5, in the potential:
group  atoms  Å³/atom  meV/atom
C2/m      14    23.73       0.0
C2/m      14    23.73       0.0
P21/c     28    24.19      13.5
P21/c     28    24.07      16.6
P21/c     28    23.24      18.9
P21/c     28    23.24      18.9
P21/c     28    23.44      20.8
P-1       14    23.83      24.0
P-1       14    23.80      24.0
P21/c     28    24.20      24.3
P21/c     28    24.20      24.3
C2/m      28    23.51      24.4

The lowest of them:
C2/m; a 9.102, b 10.102, c 7.696, α 90.0, β 110.2, γ 90.0
Sr 4g 0.500 0.243 0.000
Rh 4i 0.159 0.000 0.701
Cl 4i 0.115 0.000 0.383
Cl 8j 0.666 0.731 0.719
Cl 4i 0.810 0.000 0.988
Cl 4i 0.426 0.000 0.761
Sr has 8 Cl at 3.00–3.10 Å; Rh has 6 Cl at 2.31–2.34 Å.

The lowest states of the two searches for Cs5Sr2Rh3Cl18, in the potential:
group  atoms  Å³/atom  meV/atom
P1        56    28.77       0.0
P1        56    28.64       0.4
P1        56    28.41       0.5
P1        56    28.75       0.8
P1        56    28.68       2.8
P1        56    28.77       3.0
P1        56    28.29       7.0
P1        56    28.21       9.2
P1        56    28.35      11.5
P1        56    27.97      11.9
P1        56    28.99      12.3
P1        56    28.72      12.3

The lowest of them:
P1; a 12.320, b 12.421, c 12.864, α 80.8, β 69.9, γ 60.6
Cs 0.971 0.529 0.583
Cs 0.638 0.178 0.613
Cs 0.015 0.147 0.399
Cs 0.866 0.210 0.834
Cs 0.543 0.850 0.841
Cs 0.229 0.504 0.802
Cs 0.423 0.564 0.079
Cs 0.066 0.271 0.053
Cs 0.478 0.195 0.028
Cs 0.038 0.833 0.363
Sr 0.844 0.825 0.033
Sr 0.700 0.570 0.382
Sr 0.276 0.845 0.643
Sr 0.437 0.125 0.402
Rh 0.426 0.872 0.248
Rh 0.268 0.169 0.700
Rh 0.579 0.541 0.703
Rh 0.934 0.846 0.730
Rh 0.730 0.198 0.225
Rh 0.030 0.569 0.221
Cl 0.741 0.993 0.849
Cl 0.208 0.028 0.814
Cl 0.694 0.534 0.817
Cl 0.183 0.147 0.571
Cl 0.576 0.880 0.081
Cl 0.611 0.699 0.598
Cl 0.542 0.382 0.813
Cl 0.894 0.689 0.837
Cl 0.955 0.084 0.189
Cl 0.464 0.558 0.581
Cl 0.749 0.342 0.089
Cl 0.529 0.658 0.242
Cl 0.773 0.395 0.582
Cl 0.560 0.860 0.346
Cl 0.069 0.336 0.788
Cl 0.383 0.688 0.819
Cl 0.752 0.076 0.091
Cl 0.293 0.882 0.150
Cl 0.321 0.092 0.256
Cl 0.709 0.054 0.364
Cl 0.181 0.532 0.308
Cl 0.501 0.303 0.258
Cl 0.978 0.001 0.630
Cl 0.057 0.735 0.124
Cl 0.998 0.406 0.317
Cl 0.275 0.867 0.415
Cl 0.361 0.182 0.826
Cl 0.872 0.594 0.140
Cl 0.328 0.308 0.578
Cl 0.129 0.705 0.608
Cl 0.201 0.443 0.073
Cl 0.054 0.839 0.842
Cl 0.713 0.322 0.356
Cl 0.859 0.696 0.366
Cl 0.467 0.003 0.610
Cl 0.815 0.853 0.620
Cs has 7 to 11 Cl at 3.15–4.02 Å; Sr has 7 or 9 Cl at 2.87–3.47 Å; Rh has 6 Cl at 2.32–2.38 Å.

The lowest states of the two searches for Cs5SrRh2Cl13, in the potential:
group  atoms  Å³/atom  meV/atom
P-1       42    29.18       0.0
P1        42    29.23       7.0
P1        42    29.27      11.1
P1        42    30.27      14.0
P1        42    30.08      15.0
P1        42    30.26      15.3
P1        42    31.20      16.3
P1        42    31.38      25.0
P1        42    31.20      25.2
P1        42    31.84      25.8
P1        42    31.80      31.5
P1        42    31.80      31.6

The lowest of them:
P1; a 9.147, b 10.873, c 13.396, α 79.7, β 72.6, γ 76.0
Cs 0.020 0.891 0.671
Cs 0.146 0.198 0.386
Cs 0.132 0.651 0.375
Cs 0.562 0.263 0.524
Cs 0.200 0.534 0.740
Cs 0.489 0.899 0.186
Cs 0.659 0.162 0.887
Cs 0.075 0.227 0.026
Cs 0.089 0.774 0.036
Cs 0.733 0.526 0.225
Sr 0.595 0.828 0.538
Sr 0.626 0.597 0.873
Rh 0.830 0.998 0.289
Rh 0.866 0.430 0.629
Rh 0.355 0.995 0.782
Rh 0.392 0.427 0.122
Cl 0.844 0.651 0.637
Cl 0.875 0.215 0.627
Cl 0.802 0.785 0.303
Cl 0.844 0.210 0.283
Cl 0.137 0.398 0.559
Cl 0.828 0.476 0.460
Cl 0.325 0.037 0.610
Cl 0.102 0.951 0.220
Cl 0.120 0.474 0.191
Cl 0.896 0.388 0.801
Cl 0.868 0.957 0.459
Cl 0.084 0.028 0.853
Cl 0.369 0.725 0.493
Cl 0.419 0.640 0.108
Cl 0.378 0.214 0.129
Cl 0.377 0.774 0.774
Cl 0.346 0.210 0.784
Cl 0.663 0.381 0.046
Cl 0.353 0.467 0.952
Cl 0.800 0.034 0.118
Cl 0.626 0.963 0.709
Cl 0.595 0.462 0.702
Cl 0.422 0.391 0.293
Cl 0.393 0.949 0.951
Cl 0.559 0.043 0.365
Cl 0.851 0.700 0.918
Cs has 7 to 11 Cl at 3.32–3.93 Å; Sr has 8 Cl at 2.82–3.24 Å; Rh has 6 Cl at 2.32–2.38 Å.

The lowest states of the two searches for Cs6Sr2Rh3Cl19, in the potential:
group  atoms  Å³/atom  meV/atom
P1        60    30.07       0.0
P1        60    29.84       0.0
P1        60    29.73       1.4
P1        60    29.71       1.9
P1        60    29.18       2.2
P1        60    29.22       3.0
P1        60    29.03      12.3
P1        60    29.01      17.7
P-1       60    28.52      17.9
P1        60    28.72      18.6
P1        60    29.05      18.9
P1        60    29.02      20.5

The lowest of them:
P1; a 12.078, b 12.081, c 15.564, α 111.8, β 90.4, γ 118.5
Cs 0.868 0.410 0.511
Cs 0.830 0.970 0.479
Cs 0.121 0.223 0.300
Cs 0.660 0.980 0.912
Cs 0.322 0.262 0.893
Cs 0.963 0.630 0.933
Cs 0.257 0.000 0.528
Cs 0.505 0.675 0.496
Cs 0.639 0.203 0.686
Cs 0.723 0.757 0.100
Cs 0.041 0.400 0.091
Cs 0.367 0.065 0.095
Sr 0.886 0.819 0.712
Sr 0.410 0.821 0.266
Sr 0.274 0.533 0.747
Sr 0.734 0.498 0.279
Rh 0.106 0.823 0.228
Rh 0.422 0.480 0.198
Rh 0.751 0.171 0.221
Rh 0.594 0.562 0.789
Rh 0.955 0.184 0.776
Rh 0.209 0.794 0.737
Cl 0.930 0.398 0.299
Cl 0.018 0.918 0.345
Cl 0.455 0.386 0.297
Cl 0.279 0.664 0.622
Cl 0.635 0.455 0.873
Cl 0.843 0.278 0.869
Cl 0.236 0.267 0.106
Cl 0.870 0.097 0.121
Cl 0.060 0.919 0.135
Cl 0.758 0.973 0.691
Cl 0.073 0.765 0.614
Cl 0.714 0.512 0.677
Cl 0.548 0.670 0.709
Cl 0.124 0.907 0.847
Cl 0.063 0.080 0.684
Cl 0.202 0.736 0.111
Cl 0.525 0.954 0.464
Cl 0.391 0.577 0.103
Cl 0.630 0.245 0.317
Cl 0.151 0.724 0.316
Cl 0.614 0.693 0.290
Cl 0.336 0.815 0.865
Cl 0.483 0.626 0.901
Cl 0.144 0.397 0.866
Cl 0.787 0.666 0.487
Cl 0.565 0.946 0.142
Cl 0.900 0.618 0.155
Cl 0.549 0.413 0.104
Cl 0.701 0.246 0.115
Cl 0.396 0.355 0.696
Cl 0.949 0.269 0.663
Cl 0.053 0.583 0.732
Cl 0.311 0.022 0.303
Cl 0.298 0.551 0.293
Cl 0.803 0.099 0.328
Cl 0.787 0.769 0.879
Cl 0.973 0.098 0.883
Cl 0.375 0.006 0.743
Cs has 7 to 12 Cl at 3.21–4.01 Å; Sr has 7 or 8 Cl at 2.84–3.48 Å; Rh has 6 Cl at 2.30–2.37 Å.
